# Ordering by a cluster expansion and Monte Carlo: CaCu5P4O16

DFT here is VASP in r²SCAN+rVV10.

## The cells

The lattice of CaCu5P4O16 (F2), in its primitive cell (Å, degrees and fractional coordinates), with the shared sites' fillings Ca 0.167, Cu 0.833
P-1; a 4.867, b 5.356, c 6.246, α 74.2, β 86.6, γ 68.3
Ca/Cu 0.278 0.240 0.319
Ca/Cu 0.000 0.000 0.000
Ca/Cu 0.722 0.760 0.681
P 0.361 0.342 0.782
P 0.639 0.658 0.218
O 0.670 0.336 0.824
O 0.233 0.232 0.005
O 0.164 0.635 0.665
O 0.373 0.140 0.643
O 0.330 0.664 0.176
O 0.836 0.365 0.335
O 0.767 0.768 0.995
O 0.627 0.860 0.357

The last line of VASP's OSZICAR on the fine mesh, in eV for the primitive cell
F2-1, 52 atoms: 1 F= -.48550572E+03 E0= -.48550572E+03  d E =-.956464E-40  mag=    10.0000
F2-2, 52 atoms: 1 F= -.48548362E+03 E0= -.48548362E+03  d E =-.511365E-30  mag=     7.9987
F2-5, 52 atoms: 1 F= -.48537947E+03 E0= -.48537947E+03  d E =-.122725E-13  mag=     9.9994
O4, 52 atoms: 1 F= -.48530754E+03 E0= -.48530754E+03  d E =-.183496E-11  mag=     7.9988
O5, 52 atoms: 1 F= -.48522039E+03 E0= -.48522039E+03  d E =-.112283E-19  mag=    10.0000
O6, 52 atoms: 1 F= -.48518936E+03 E0= -.48518936E+03  d E =-.311430E-37  mag=    10.0000
O7, 26 atoms: 1 F= -.24248999E+03 E0= -.24248999E+03  d E =-.314458E-32  mag=     5.0000
F2-8, 52 atoms: 1 F= -.48492893E+03 E0= -.48492893E+03  d E =-.147564E-18  mag=     7.9960
O9, 26 atoms: 1 F= -.24243203E+03 E0= -.24243203E+03  d E =-.181020E-28  mag=     5.0000
O10, 26 atoms: 1 F= -.24242479E+03 E0= -.24242479E+03  d E =-.809624E-14  mag=     5.0000
O11, 26 atoms: 1 F= -.24241891E+03 E0= -.24241891E+03  d E =-.126648E-26  mag=     5.0000
O12, 26 atoms: 1 F= -.24241315E+03 E0= -.24241315E+03  d E =-.204933E-20  mag=     5.0000
O13, 26 atoms: 1 F= -.24236378E+03 E0= -.24236378E+03  d E =-.222712E-29  mag=     5.0000
O14, 26 atoms: 1 F= -.24229934E+03 E0= -.24229934E+03  d E =-.160510E-39  mag=     4.9995
O15, 26 atoms: 1 F= -.24226645E+03 E0= -.24226645E+03  d E =-.111838E-13  mag=     5.0000

Orderings in DFT, in meV per atom from the lowest. Those without an earlier name are named O with their rank
| Ordering | Atoms | Space group | Volume (Å³/atom) | Gap in r²SCAN+rVV10 (eV) | DFT | Predicted with it left out |
| --- | --- | --- | --- | --- | --- | --- |
| F2-1 | 52 | P-1 | 11.22 | 0.992 | 0.00 | −1.20 |
| F2-2 | 52 | P-1 | 11.20 | 0.794 | 0.43 | 5.50 |
| F2-5 | 52 | P1 | 11.22 | 1.068 | 2.43 | 2.11 |
| O4 | 52 | P-1 | 11.27 | 1.028 | 3.81 | 3.46 |
| O5 | 52 | P-1 | 11.39 | 1.050 | 5.49 | 9.18 |
| O6 | 52 | P-1 | 11.28 | 1.010 | 6.08 | 4.83 |
| O7 | 26 | P1 | 11.25 | 0.976 | 10.11 | 7.59 |
| F2-8 | 52 | P1 | 11.07 | 0.914 | 11.09 | 10.94 |
| O9 | 26 | P1 | 11.16 | 0.899 | 12.34 | 15.41 |
| O10 | 26 | P1 | 11.33 | 1.019 | 12.62 | 9.59 |
| O11 | 26 | P1 | 11.37 | 0.738 | 12.84 | 13.05 |
| O12 | 26 | P1 | 11.02 | 0.783 | 13.07 | 12.00 |
| O13 | 26 | P1 | 11.27 | 0.939 | 14.96 | 12.87 |
| O14 | 26 | P1 | 11.02 | 0.648 | 17.44 | 17.21 |
| O15 | 26 | P1 | 11.32 | 0.790 | 18.71 | 19.21 |

## The lowest new orderings as DFT relaxed them

O4: a 4.799, b 9.351, c 13.880, α 76.1, β 83.3, γ 76.2
Cu 0.509 0.775 0.262
Cu 0.245 0.506 0.232
Cu 0.020 0.228 0.217
P 0.502 0.056 0.355
P 0.004 0.938 0.137
O 0.798 0.079 0.373
O 0.531 0.622 0.182
O 0.413 0.147 0.252
O 0.504 0.887 0.364
O 0.703 0.917 0.124
O 0.105 0.853 0.238
O 0.980 0.377 0.295
O 0.010 0.109 0.121
Cu 0.980 0.772 0.783
Cu 0.755 0.494 0.768
Cu 0.491 0.225 0.738
P 0.996 0.062 0.863
P 0.498 0.944 0.645
O 0.297 0.083 0.876
O 0.020 0.623 0.705
O 0.895 0.147 0.762
O 0.990 0.891 0.879
O 0.202 0.921 0.627
O 0.587 0.853 0.748
O 0.469 0.378 0.818
O 0.496 0.113 0.636
Cu 0.752 0.267 0.026
Cu 0.500 0.000 0.000
Cu 0.248 0.733 0.974
P 0.749 0.564 0.100
P 0.251 0.436 0.900
O 0.045 0.591 0.112
O 0.782 0.116 0.948
O 0.649 0.645 0.998
O 0.758 0.391 0.120
O 0.955 0.409 0.888
O 0.351 0.355 0.002
O 0.218 0.884 0.052
O 0.242 0.609 0.880
Ca 0.297 0.304 0.507
Cu 0.000 0.000 0.500
Ca 0.703 0.696 0.493
P 0.251 0.552 0.632
P 0.749 0.448 0.368
O 0.551 0.571 0.648
O 0.286 0.108 0.439
O 0.197 0.623 0.523
O 0.227 0.386 0.653
O 0.449 0.429 0.352
O 0.803 0.377 0.477
O 0.714 0.892 0.561
O 0.773 0.614 0.347
Energy 3.81 meV per atom.

O5: a 5.468, b 9.191, c 12.338, α 90.2, β 101.2, γ 102.9
Cu 0.990 0.361 0.837
Cu 0.522 0.493 0.984
Cu 0.991 0.135 0.665
P 0.567 0.323 0.613
P 0.419 0.176 0.882
O 0.388 0.169 0.586
O 0.182 0.383 0.990
O 0.450 0.423 0.676
O 0.836 0.311 0.682
O 0.604 0.330 0.906
O 0.532 0.075 0.818
O 0.815 0.106 0.513
O 0.149 0.189 0.817
Cu 0.492 0.383 0.344
Cu 0.976 0.506 0.516
Ca 0.638 0.155 0.165
P 0.135 0.321 0.103
P 0.870 0.191 0.408
O 0.989 0.157 0.085
O 0.629 0.397 0.505
O 0.963 0.401 0.155
O 0.399 0.343 0.180
O 0.049 0.344 0.437
O 0.970 0.100 0.331
O 0.373 0.112 0.994
O 0.597 0.199 0.344
Ca 0.860 0.844 0.335
Cu 0.460 0.005 0.506
Cu 0.006 0.616 0.157
P 0.628 0.808 0.093
P 0.363 0.678 0.397
O 0.449 0.655 0.063
O 0.125 0.887 0.506
O 0.528 0.899 0.170
O 0.901 0.800 0.157
O 0.509 0.842 0.415
O 0.535 0.598 0.345
O 0.869 0.602 0.995
O 0.099 0.656 0.320
Cu 0.507 0.864 0.835
Cu 0.039 0.994 0.994
Cu 0.508 0.638 0.663
P 0.079 0.823 0.618
P 0.931 0.676 0.887
O 0.895 0.669 0.594
O 0.683 0.893 0.987
O 0.966 0.924 0.682
O 0.349 0.810 0.683
O 0.110 0.830 0.915
O 0.048 0.576 0.825
O 0.317 0.616 0.510
O 0.662 0.688 0.819
Energy 5.49 meV per atom.

O7: a 4.805, b 7.047, c 9.377, α 99.0, β 104.2, γ 102.9
Cu 0.262 0.041 0.727
Cu 0.019 0.016 0.016
Cu 0.724 0.956 0.276
P 0.357 0.216 0.437
P 0.639 0.780 0.554
O 0.671 0.246 0.417
O 0.209 0.884 0.884
O 0.160 0.012 0.345
O 0.364 0.238 0.605
O 0.329 0.752 0.580
O 0.840 0.986 0.637
O 0.784 0.118 0.134
O 0.616 0.750 0.382
Cu 0.269 0.555 0.231
Cu 0.999 0.499 0.497
Ca 0.711 0.483 0.803
P 0.375 0.733 0.947
P 0.640 0.268 0.061
O 0.693 0.783 0.934
O 0.228 0.389 0.383
O 0.223 0.522 0.856
O 0.370 0.757 0.114
O 0.338 0.260 0.091
O 0.848 0.479 0.119
O 0.773 0.614 0.606
O 0.613 0.206 0.891
Energy 10.11 meV per atom.

O9: a 5.347, b 7.327, c 7.753, α 78.2, β 89.9, γ 77.6
Cu 0.469 0.287 0.017
Ca 0.060 0.959 0.908
Cu 0.584 0.659 0.046
P 0.084 0.556 0.221
P 0.927 0.448 0.790
O 0.907 0.726 0.099
O 0.639 0.120 0.878
O 0.946 0.393 0.264
O 0.338 0.497 0.129
O 0.114 0.275 0.898
O 0.039 0.626 0.746
O 0.371 0.863 0.127
O 0.673 0.492 0.888
Cu 0.965 0.804 0.510
Cu 0.502 0.514 0.507
Cu 0.006 0.206 0.480
P 0.551 0.087 0.699
P 0.424 0.934 0.296
O 0.405 0.270 0.574
O 0.162 0.616 0.391
O 0.396 0.935 0.727
O 0.824 0.014 0.624
O 0.594 0.763 0.427
O 0.554 0.100 0.251
O 0.842 0.397 0.615
O 0.154 0.994 0.372
Energy 12.34 meV per atom.

O10: a 5.454, b 7.645, c 7.681, α 73.3, β 89.2, γ 74.2
Ca 0.394 0.313 0.013
Cu 0.987 0.000 0.006
Cu 0.506 0.720 0.969
P 0.105 0.583 0.220
P 0.889 0.434 0.781
O 0.917 0.754 0.087
O 0.656 0.112 0.880
O 0.021 0.403 0.246
O 0.378 0.540 0.150
O 0.046 0.249 0.920
O 0.049 0.575 0.754
O 0.340 0.901 0.106
O 0.627 0.513 0.848
Cu 0.003 0.798 0.533
Cu 0.498 0.494 0.497
Cu 0.026 0.203 0.474
P 0.601 0.069 0.704
P 0.424 0.921 0.294
O 0.422 0.249 0.572
O 0.146 0.619 0.404
O 0.478 0.907 0.740
O 0.870 0.008 0.628
O 0.583 0.730 0.418
O 0.567 0.068 0.264
O 0.842 0.383 0.603
O 0.159 0.990 0.374
Energy 12.62 meV per atom.

O11: a 4.800, b 6.251, c 10.266, α 105.0, β 94.2, γ 93.3
Ca 0.964 0.676 0.647
Cu 0.484 0.983 0.488
Cu 0.648 0.334 0.899
P 0.997 0.196 0.647
P 0.479 0.797 0.847
O 0.302 0.136 0.652
O 0.802 0.981 0.608
O 0.939 0.354 0.783
O 0.920 0.319 0.538
O 0.173 0.851 0.863
O 0.491 0.670 0.701
O 0.678 0.016 0.892
O 0.583 0.654 0.943
Cu 0.402 0.687 0.117
Cu 0.005 0.010 0.016
Cu 0.112 0.311 0.378
P 0.537 0.226 0.172
P 0.970 0.772 0.320
O 0.848 0.181 0.172
O 0.356 0.001 0.119
O 0.469 0.350 0.311
O 0.459 0.365 0.068
O 0.661 0.823 0.323
O 0.028 0.662 0.174
O 0.159 0.996 0.374
O 0.055 0.630 0.417
Energy 12.84 meV per atom.

O12: a 5.737, b 6.116, c 8.625, α 77.2, β 86.7, γ 76.0
Cu 0.456 0.323 0.760
Ca 0.468 0.884 0.514
Cu 0.545 0.688 0.215
P 0.491 0.789 0.865
P 0.506 0.224 0.135
O 0.332 0.829 0.010
O 0.488 0.014 0.741
O 0.746 0.665 0.916
O 0.380 0.649 0.767
O 0.657 0.182 0.985
O 0.247 0.344 0.090
O 0.518 0.990 0.251
O 0.621 0.366 0.224
Cu 0.991 0.304 0.257
Cu 0.993 0.009 1.000
Cu 0.001 0.700 0.751
P 0.022 0.768 0.355
P 0.975 0.242 0.646
O 0.883 0.817 0.505
O 0.007 0.998 0.227
O 0.286 0.658 0.395
O 0.906 0.621 0.272
O 0.119 0.186 0.499
O 0.718 0.373 0.607
O 0.985 0.011 0.773
O 0.098 0.383 0.734
Energy 13.07 meV per atom.

O13: a 5.795, b 7.139, c 8.118, α 66.6, β 82.2, γ 71.9
Ca 0.153 0.125 0.544
Cu 0.007 0.003 0.992
Cu 0.368 0.423 0.900
P 0.370 0.939 0.258
P 0.121 0.552 0.234
O 0.250 0.079 0.078
O 0.994 0.237 0.769
O 0.525 0.048 0.305
O 0.186 0.890 0.417
O 0.263 0.433 0.411
O 0.948 0.428 0.236
O 0.496 0.275 0.731
O 0.298 0.571 0.070
Cu 0.638 0.583 0.092
Cu 0.510 0.501 0.502
Cu 0.847 0.907 0.406
P 0.876 0.462 0.765
P 0.619 0.036 0.748
O 0.738 0.597 0.588
O 0.523 0.714 0.263
O 0.059 0.564 0.785
O 0.697 0.435 0.932
O 0.771 0.915 0.919
O 0.433 0.925 0.757
O 0.983 0.782 0.221
O 0.778 0.059 0.574
Energy 14.96 meV per atom.

O14: a 5.032, b 6.741, c 9.272, α 98.0, β 104.6, γ 105.3
Cu 0.269 0.053 0.737
Ca 0.049 0.944 0.068
Cu 0.701 0.989 0.285
P 0.354 0.216 0.435
P 0.644 0.792 0.566
O 0.657 0.248 0.412
O 0.237 0.876 0.876
O 0.150 0.004 0.336
O 0.372 0.237 0.605
O 0.345 0.758 0.591
O 0.852 0.004 0.657
O 0.762 0.130 0.127
O 0.614 0.773 0.392
Cu 0.294 0.537 0.221
Cu 0.007 0.508 0.499
Cu 0.723 0.457 0.768
P 0.352 0.694 0.917
P 0.655 0.310 0.071
O 0.645 0.713 0.894
O 0.230 0.393 0.385
O 0.133 0.482 0.833
O 0.386 0.734 0.096
O 0.361 0.287 0.099
O 0.874 0.525 0.152
O 0.770 0.611 0.608
O 0.618 0.266 0.896
Energy 17.44 meV per atom.

O15: a 5.808, b 6.267, c 8.477, α 78.2, β 82.3, γ 78.3
Cu 0.453 0.334 0.728
Cu 0.486 0.002 0.495
Ca 0.500 0.667 0.211
P 0.476 0.794 0.835
P 0.538 0.205 0.161
O 0.314 0.844 0.986
O 0.488 0.017 0.717
O 0.716 0.673 0.888
O 0.368 0.650 0.745
O 0.673 0.154 0.002
O 0.305 0.366 0.130
O 0.493 0.991 0.274
O 0.674 0.316 0.257
Cu 0.005 0.310 0.252
Cu 0.992 0.996 0.001
Cu 0.014 0.687 0.745
P 0.988 0.778 0.360
P 0.998 0.221 0.652
O 0.810 0.842 0.502
O 0.024 0.991 0.228
O 0.220 0.666 0.426
O 0.898 0.630 0.264
O 0.157 0.178 0.499
O 0.755 0.347 0.613
O 0.989 0.996 0.771
O 0.107 0.363 0.748
Energy 18.71 meV per atom.

## Every temperature

Canonical Monte Carlo (mchammer), cooling 16 boxes of 12×6×6 cells with 1296 shared sites, for about 398 kept sweeps at each temperature. Energies are from the lowest ordering in DFT, and ± is the standard error over the boxes. Vibrations are left out. The random limit, as the mean of 60 random fillings of one box, has 15.97 meV per atom (its height over that ordering's fitted energy varies by ± 1.18 over refits), and an entropy of 0.1040 k per atom, from which the rest is integrated. Its error grows on cooling, and can take it below zero
| T (K) | Energy (meV/atom) | Heat capacity (k per shared site) | Entropy (k/atom) | Free energy (meV/atom) |
| --- | --- | --- | --- | --- |
| 40000 | 15.56 ± 0.01 | 0.000 ± 0.000 | 0.1039 | −342.63 |
| 16000 | 15.28 ± 0.01 | 0.002 ± 0.000 | 0.1038 | −127.80 |
| 9000 | 14.88 ± 0.01 | 0.005 ± 0.000 | 0.1034 | −65.29 |
| 6000 | 14.40 ± 0.01 | 0.012 ± 0.000 | 0.1026 | −38.65 |
| 4000 | 13.61 ± 0.01 | 0.032 ± 0.001 | 0.1007 | −21.10 |
| 3000 | 12.67 ± 0.01 | 0.069 ± 0.001 | 0.0975 | −12.54 |
| 2400 | 11.56 ± 0.01 | 0.126 ± 0.002 | 0.0927 | −7.61 |
| 2000 | 10.14 ± 0.01 | 0.253 ± 0.005 | 0.0851 | −4.53 |
| 1946 | 9.84 ± 0.01 | 0.295 ± 0.006 | 0.0834 | −4.14 |
| 1871 | 9.34 ± 0.02 | 0.387 ± 0.008 | 0.0803 | −3.61 |
| 1797 | 8.70 ± 0.02 | 0.507 ± 0.011 | 0.0763 | −3.11 |
| 1700 | 7.50 ± 0.02 | 0.673 ± 0.018 | 0.0683 | −2.50 |
| 1647 | 6.81 ± 0.03 | 0.726 ± 0.024 | 0.0635 | −2.20 |
| 1572 | 5.70 ± 0.02 | 0.749 ± 0.017 | 0.0555 | −1.82 |
| 1497 | 4.59 ± 0.02 | 0.697 ± 0.018 | 0.0471 | −1.49 |
| 1450 | 3.98 ± 0.02 | 0.567 ± 0.015 | 0.0423 | −1.30 |
| 1347 | 2.93 ± 0.01 | 0.484 ± 0.019 | 0.0335 | −0.97 |
| 1273 | 2.24 ± 0.02 | 0.448 ± 0.021 | 0.0274 | −0.77 |
| 1200 | 1.64 ± 0.01 | 0.347 ± 0.014 | 0.0218 | −0.62 |
| 1050 | 0.80 ± 0.02 | 0.217 ± 0.015 | 0.0131 | −0.39 |
| 900 | 0.31 ± 0.03 | 0.118 ± 0.015 | 0.0072 | −0.25 |
| 780 | −0.03 ± 0.03 | 0.026 ± 0.005 | 0.0026 | −0.20 |
| 680 | −0.09 ± 0.01 | 0.013 ± 0.003 | 0.0016 | −0.18 |
| 600 | −0.11 ± 0.00 | 0.002 ± 0.002 | 0.0011 | −0.17 |
| 520 | −0.12 ± 0.00 | 0.000 ± 0.000 | 0.0010 | −0.16 |
| 450 | −0.12 ± 0.00 | 0.000 ± 0.000 | 0.0010 | −0.16 |
| 390 | −0.12 ± 0.00 | 0.000 ± 0.000 | 0.0010 | −0.15 |
| 340 | −0.12 ± 0.00 | 0.000 ± 0.000 | 0.0010 | −0.15 |
| 300 | −0.12 ± 0.00 | 0.000 ± 0.000 | 0.0010 | −0.15 |
| 260 | −0.12 ± 0.00 | 0.000 ± 0.000 | 0.0010 | −0.14 |
| 225 | −0.12 ± 0.00 | 0.000 ± 0.000 | 0.0010 | −0.14 |
| 195 | −0.12 ± 0.00 | 0.000 ± 0.000 | 0.0010 | −0.14 |
| 170 | −0.12 ± 0.00 | 0.000 ± 0.000 | 0.0010 | −0.13 |
| 145 | −0.12 ± 0.00 | 0.000 ± 0.000 | 0.0010 | −0.13 |
| 125 | −0.12 ± 0.00 | 0.000 ± 0.000 | 0.0010 | −0.13 |
| 105 | −0.12 ± 0.00 | 0.000 ± 0.000 | 0.0010 | −0.13 |
| 90 | −0.12 ± 0.00 | 0.000 ± 0.000 | 0.0010 | −0.13 |
| 75 | −0.12 ± 0.00 | 0.000 ± 0.000 | 0.0010 | −0.13 |
| 62 | −0.12 ± 0.00 | 0.000 ± 0.000 | 0.0010 | −0.12 |
| 50 | −0.12 ± 0.00 | 0.000 ± 0.000 | 0.0010 | −0.12 |
| 40 | −0.12 ± 0.00 | 0.000 ± 0.000 | 0.0010 | −0.12 |

Order of Ca/Cu in those boxes. α is the Warren–Cowley parameter of a shell, with its number of neighbours: negative where unlike neighbours are commoner than by chance. The strongest wave's share of the occupations' variance, and the correlation beyond a quarter of the box along each axis (a root mean square), are near 0 without long-range order. Both leave out the order that comes from each element's preference for kinds of site, which the next table has, so they are also 0 in a crystal that is fully ordered in that way
| T (K) | α at 3.11 Å (0.667) | α at 3.23 Å (1.33) | α at 3.77 Å (1.33) | α at 3.90 Å (1.33) | α at 4.16 Å (0.667) | Strongest wave | Far along a | Far along b | Far along c |
| --- | --- | --- | --- | --- | --- | --- | --- | --- | --- |
| 40000 | −0.014 | 0.001 | 0.000 | 0.007 | −0.001 | 0.016 | 0.03 | 0.03 | 0.03 |
| 16000 | −0.037 | 0.007 | 0.004 | 0.014 | 0.000 | 0.015 | 0.03 | 0.03 | 0.03 |
| 9000 | −0.074 | 0.009 | 0.009 | 0.029 | 0.004 | 0.016 | 0.03 | 0.03 | 0.03 |
| 6000 | −0.107 | 0.017 | 0.016 | 0.042 | 0.002 | 0.016 | 0.03 | 0.03 | 0.03 |
| 4000 | −0.173 | 0.029 | 0.026 | 0.061 | 0.002 | 0.017 | 0.03 | 0.03 | 0.03 |
| 3000 | −0.230 | 0.042 | 0.041 | 0.080 | 0.012 | 0.019 | 0.03 | 0.03 | 0.03 |
| 2400 | −0.284 | 0.058 | 0.051 | 0.093 | 0.029 | 0.024 | 0.03 | 0.03 | 0.03 |
| 2000 | −0.294 | 0.069 | 0.063 | 0.102 | 0.088 | 0.036 | 0.05 | 0.04 | 0.04 |
| 1946 | −0.291 | 0.071 | 0.065 | 0.101 | 0.100 | 0.041 | 0.05 | 0.05 | 0.04 |
| 1871 | −0.270 | 0.075 | 0.068 | 0.102 | 0.132 | 0.050 | 0.06 | 0.06 | 0.05 |
| 1797 | −0.232 | 0.078 | 0.071 | 0.102 | 0.178 | 0.068 | 0.09 | 0.08 | 0.06 |
| 1700 | −0.125 | 0.084 | 0.076 | 0.102 | 0.273 | 0.112 | 0.16 | 0.13 | 0.09 |
| 1647 | −0.053 | 0.086 | 0.079 | 0.101 | 0.331 | 0.140 | 0.21 | 0.18 | 0.11 |
| 1572 | 0.096 | 0.088 | 0.083 | 0.100 | 0.433 | 0.180 | 0.31 | 0.27 | 0.13 |
| 1497 | 0.267 | 0.090 | 0.086 | 0.098 | 0.539 | 0.216 | 0.42 | 0.38 | 0.14 |
| 1450 | 0.369 | 0.091 | 0.088 | 0.097 | 0.597 | 0.240 | 0.48 | 0.45 | 0.14 |
| 1347 | 0.486 | 0.093 | 0.090 | 0.097 | 0.691 | 0.275 | 0.57 | 0.52 | 0.18 |
| 1273 | 0.559 | 0.095 | 0.093 | 0.098 | 0.753 | 0.258 | 0.63 | 0.55 | 0.18 |
| 1200 | 0.614 | 0.096 | 0.094 | 0.098 | 0.807 | 0.270 | 0.70 | 0.56 | 0.19 |
| 1050 | 0.695 | 0.098 | 0.097 | 0.099 | 0.889 | 0.287 | 0.79 | 0.57 | 0.21 |
| 900 | 0.748 | 0.099 | 0.099 | 0.100 | 0.943 | 0.295 | 0.84 | 0.58 | 0.22 |
| 780 | 0.788 | 0.100 | 0.100 | 0.100 | 0.987 | 0.299 | 0.89 | 0.57 | 0.22 |
| 680 | 0.796 | 0.100 | 0.100 | 0.100 | 0.996 | 0.300 | 0.90 | 0.57 | 0.22 |
| 600 | 0.800 | 0.100 | 0.100 | 0.100 | 0.999 | 0.300 | 0.90 | 0.57 | 0.22 |
| 520 | 0.800 | 0.100 | 0.100 | 0.100 | 1.000 | 0.300 | 0.90 | 0.57 | 0.22 |
| 450 | 0.800 | 0.100 | 0.100 | 0.100 | 1.000 | 0.300 | 0.90 | 0.57 | 0.22 |
| 390 | 0.800 | 0.100 | 0.100 | 0.100 | 1.000 | 0.300 | 0.90 | 0.57 | 0.22 |
| 340 | 0.800 | 0.100 | 0.100 | 0.100 | 1.000 | 0.300 | 0.90 | 0.57 | 0.22 |
| 300 | 0.800 | 0.100 | 0.100 | 0.100 | 1.000 | 0.300 | 0.90 | 0.57 | 0.22 |
| 260 | 0.800 | 0.100 | 0.100 | 0.100 | 1.000 | 0.300 | 0.90 | 0.57 | 0.22 |
| 225 | 0.800 | 0.100 | 0.100 | 0.100 | 1.000 | 0.300 | 0.90 | 0.57 | 0.22 |
| 195 | 0.800 | 0.100 | 0.100 | 0.100 | 1.000 | 0.300 | 0.90 | 0.57 | 0.22 |
| 170 | 0.800 | 0.100 | 0.100 | 0.100 | 1.000 | 0.300 | 0.90 | 0.57 | 0.22 |
| 145 | 0.800 | 0.100 | 0.100 | 0.100 | 1.000 | 0.300 | 0.90 | 0.57 | 0.22 |
| 125 | 0.800 | 0.100 | 0.100 | 0.100 | 1.000 | 0.300 | 0.90 | 0.57 | 0.22 |
| 105 | 0.800 | 0.100 | 0.100 | 0.100 | 1.000 | 0.300 | 0.90 | 0.57 | 0.22 |
| 90 | 0.800 | 0.100 | 0.100 | 0.100 | 1.000 | 0.300 | 0.90 | 0.57 | 0.22 |
| 75 | 0.800 | 0.100 | 0.100 | 0.100 | 1.000 | 0.300 | 0.90 | 0.57 | 0.22 |
| 62 | 0.800 | 0.100 | 0.100 | 0.100 | 1.000 | 0.300 | 0.90 | 0.57 | 0.22 |
| 50 | 0.800 | 0.100 | 0.100 | 0.100 | 1.000 | 0.300 | 0.90 | 0.57 | 0.22 |
| 40 | 0.800 | 0.100 | 0.100 | 0.100 | 1.000 | 0.300 | 0.90 | 0.57 | 0.22 |

The three sizes side by side, as 6×4×4 / 6×6×6 / 12×6×6 cells, with about 2667 / 1836 / 398 kept sweeps at each temperature. A larger box whose energy stays above a smaller one's may have fallen out of equilibrium, and its entropy is then too high
| T (K) | Energy (meV/atom) | Heat capacity (k per shared site) | Strongest wave of Ca/Cu |
| --- | --- | --- | --- |
| 40000 | 15.59 / 15.58 / 15.56 | 0.00 / 0.00 / 0.00 | 0.06 / 0.03 / 0.02 |
| 16000 | 15.31 / 15.29 / 15.28 | 0.00 / 0.00 / 0.00 | 0.06 / 0.03 / 0.02 |
| 9000 | 14.92 / 14.89 / 14.88 | 0.01 / 0.01 / 0.01 | 0.06 / 0.03 / 0.02 |
| 6000 | 14.45 / 14.41 / 14.40 | 0.01 / 0.01 / 0.01 | 0.06 / 0.03 / 0.02 |
| 4000 | 13.65 / 13.62 / 13.61 | 0.03 / 0.03 / 0.03 | 0.06 / 0.03 / 0.02 |
| 3000 | 12.69 / 12.67 / 12.67 | 0.07 / 0.07 / 0.07 | 0.07 / 0.03 / 0.02 |
| 2400 | 11.59 / 11.54 / 11.56 | 0.13 / 0.13 / 0.13 | 0.07 / 0.04 / 0.02 |
| 2000 | 10.13 / 10.02 / 10.14 | 0.27 / 0.29 / 0.25 | 0.10 / 0.06 / 0.04 |
| 1946 | 9.78 / 9.68 / 9.84 | 0.31 / 0.34 / 0.30 | 0.10 / 0.07 / 0.04 |
| 1871 | 9.28 / 9.13 / 9.34 | 0.38 / 0.43 / 0.39 | 0.12 / 0.08 / 0.05 |
| 1797 | 8.57 / 8.39 / 8.70 | 0.50 / 0.53 / 0.51 | 0.14 / 0.10 / 0.07 |
| 1700 | 7.48 / 7.24 / 7.50 | 0.71 / 0.66 / 0.67 | 0.18 / 0.14 / 0.11 |
| 1647 | 6.57 / 6.53 / 6.81 | 0.83 / 0.69 / 0.73 | 0.22 / 0.17 / 0.14 |
| 1572 | 5.23 / 5.45 / 5.70 | 0.97 / 0.72 / 0.75 | 0.28 / 0.21 / 0.18 |
| 1497 | 3.79 / 4.44 / 4.59 | 0.97 / 0.65 / 0.70 | 0.36 / 0.24 / 0.22 |
| 1450 | 2.97 / 3.85 / 3.98 | 0.86 / 0.59 / 0.57 | 0.41 / 0.25 / 0.24 |
| 1347 | 1.51 / 2.69 / 2.93 | 0.51 / 0.47 / 0.48 | 0.50 / 0.32 / 0.27 |
| 1273 | 0.86 / 2.07 / 2.24 | 0.40 / 0.43 / 0.45 | 0.53 / 0.32 / 0.26 |
| 1200 | 0.42 / 1.52 / 1.64 | 0.26 / 0.34 / 0.35 | 0.56 / 0.35 / 0.27 |
| 1050 | −0.18 / 0.61 / 0.80 | 0.12 / 0.23 / 0.22 | 0.59 / 0.40 / 0.29 |
| 900 | −0.42 / 0.10 / 0.31 | 0.03 / 0.10 / 0.12 | 0.60 / 0.42 / 0.30 |
| 780 | −0.46 / −0.07 / −0.03 | 0.01 / 0.03 / 0.03 | 0.60 / 0.42 / 0.30 |
| 680 | −0.47 / −0.11 / −0.09 | 0.00 / 0.01 / 0.01 | 0.60 / 0.42 / 0.30 |
| 600 | −0.47 / −0.12 / −0.11 | 0.00 / 0.00 / 0.00 | 0.60 / 0.42 / 0.30 |
| 520 | −0.47 / −0.12 / −0.12 | 0.00 / 0.00 / 0.00 | 0.60 / 0.42 / 0.30 |
| 450 | −0.47 / −0.12 / −0.12 | 0.00 / 0.00 / 0.00 | 0.60 / 0.42 / 0.30 |
| 390 | −0.47 / −0.12 / −0.12 | 0.00 / 0.00 / 0.00 | 0.60 / 0.42 / 0.30 |
| 340 | −0.47 / −0.12 / −0.12 | 0.00 / 0.00 / 0.00 | 0.60 / 0.42 / 0.30 |
| 300 | −0.47 / −0.12 / −0.12 | 0.00 / 0.00 / 0.00 | 0.60 / 0.42 / 0.30 |
| 260 | −0.47 / −0.12 / −0.12 | 0.00 / 0.00 / 0.00 | 0.60 / 0.42 / 0.30 |
| 225 | −0.47 / −0.12 / −0.12 | 0.00 / 0.00 / 0.00 | 0.60 / 0.42 / 0.30 |
| 195 | −0.47 / −0.12 / −0.12 | 0.00 / 0.00 / 0.00 | 0.60 / 0.42 / 0.30 |
| 170 | −0.47 / −0.12 / −0.12 | 0.00 / 0.00 / 0.00 | 0.60 / 0.42 / 0.30 |
| 145 | −0.47 / −0.12 / −0.12 | 0.00 / 0.00 / 0.00 | 0.60 / 0.42 / 0.30 |
| 125 | −0.47 / −0.12 / −0.12 | 0.00 / 0.00 / 0.00 | 0.60 / 0.42 / 0.30 |
| 105 | −0.47 / −0.12 / −0.12 | 0.00 / 0.00 / 0.00 | 0.60 / 0.42 / 0.30 |
| 90 | −0.47 / −0.12 / −0.12 | 0.00 / 0.00 / 0.00 | 0.60 / 0.42 / 0.30 |
| 75 | −0.47 / −0.12 / −0.12 | 0.00 / 0.00 / 0.00 | 0.60 / 0.42 / 0.30 |
| 62 | −0.47 / −0.12 / −0.12 | 0.00 / 0.00 / 0.00 | 0.60 / 0.42 / 0.30 |
| 50 | −0.47 / −0.12 / −0.12 | 0.00 / 0.00 / 0.00 | 0.60 / 0.42 / 0.30 |
| 40 | −0.47 / −0.12 / −0.12 | 0.00 / 0.00 / 0.00 | 0.60 / 0.42 / 0.30 |
